# A search for the first decomposition for F2-1: Cs15Na3Nb2V2AsPO24

Its self-consistent runs, the preliminary ones and those for corrections included. Energies and band edges depend on the cutoff and k-points, and different programs and functionals share no zero
| Program | Functional | Cutoff (eV) | Cell | Å³/atom | k-points | Energy (eV) | Pressure (GPa) | Largest force (eV/Å) |
| --- | --- | --- | --- | --- | --- | --- | --- | --- |
| VASP | r2scan+rvv10 (spin) | 500 | Cs12As4O16 | 23.430 | 5 | −525.66112 |  | 0.0414 |
| VASP | r2scan+rvv10 | 600 | Cs12As4O16 | 22.895 | 3 | −525.65860 | 0.043 | 0.0133 |
| VASP | r2scan+rvv10 | 600 | Cs12As4O16 | 22.895 | 12 | −525.66945 | 0.017 | 0.0095 |
| VASP | r2scan+rvv10 (spin) | 500 | Cs12Nb4O16 | 24.878 | 5 | −588.49510 |  | 0.0682 |
| VASP | r2scan+rvv10 | 600 | Cs12Nb4O16 | 24.163 | 4 | −588.59347 | 0.009 | 0.0232 |
| VASP | r2scan+rvv10 | 600 | Cs12Nb4O16 | 24.163 | 12 | −588.59576 | 0.011 | 0.0218 |
| VASP | r2scan+rvv10 (spin) | 500 | Cs4Na2P2O8 | 18.113 | 10 | −214.51287 |  | 0.0725 |
| VASP | r2scan+rvv10 | 600 | Cs4Na2P2O8 | 17.588 | 6 | −214.56288 | −0.027 | 0.0386 |
| VASP | r2scan+rvv10 | 600 | Cs4Na2P2O8 | 17.588 | 25 | −214.56293 | −0.001 | 0.0360 |
| VASP | r2scan+rvv10 (spin) | 500 | Cs4Na2V2O8 | 19.422 | 8 | −228.26300 |  | 0.3905 |
| VASP | r2scan+rvv10 | 600 | Cs4Na2V2O8 | 18.860 | 6 | −228.35001 | −0.008 | 0.0118 |
| VASP | r2scan+rvv10 | 600 | Cs4Na2V2O8 | 18.860 | 25 | −228.34978 | 0.032 | 0.0112 |
| VASP | r2scan+rvv10 (spin) | 500 | Cs18As6 | 47.546 | 4 | −569.26271 |  | 0.0323 |
| VASP | r2scan+rvv10 | 600 | Cs18As6 | 45.530 | 4 | −569.34675 | 0.005 | 0.0044 |
| VASP | r2scan+rvv10 | 600 | Cs18As6 | 45.530 | 6 | −569.37562 | 0.000 | 0.0037 |
| VASP | r2scan+rvv10 (spin) | 500 | Cs12As4O12 | 26.337 | 4 | −490.06973 |  | 0.2327 |
| VASP | r2scan+rvv10 | 600 | Cs12As4O12 | 25.286 | 2 | −490.15418 | 0.014 | 0.0145 |
| VASP | r2scan+rvv10 | 600 | Cs12As4O12 | 25.286 | 6 | −490.15651 | −0.003 | 0.0154 |
| VASP | r2scan+rvv10 (spin) | 500 | Cs12P4O16 | 22.087 | 5 | −519.88487 |  | 0.0466 |
| VASP | r2scan+rvv10 | 600 | Cs12P4O16 | 21.500 | 5 | −519.95219 | −0.046 | 0.0123 |
| VASP | r2scan+rvv10 | 600 | Cs12P4O16 | 21.500 | 12 | −519.95267 | 0.006 | 0.0138 |
| VASP | r2scan+rvv10 (spin) | 500 | Cs6V2O8 | 25.893 | 8 | −272.66624 |  | 0.3289 |
| VASP | r2scan+rvv10 | 600 | Cs6V2O8 | 24.435 | 5 | −272.82818 | 0.022 | 0.0245 |
| VASP | r2scan+rvv10 | 600 | Cs6V2O8 | 24.430 | 5 | −272.82856 | 0.006 | 0.0055 |
| VASP | r2scan+rvv10 | 600 | Cs6V2O8 | 24.430 | 20 | −272.82954 | −0.005 | 0.0049 |
| VASP | r2scan+rvv10 (spin) | 500 | Cs5As4 | 40.449 | 10 | −193.93830 |  | 0.1715 |
| VASP | r2scan+rvv10 (spin) | 600 | Cs5As4 | 37.706 | 13 | −194.03110 | −0.036 | 0.0385 |
| VASP | r2scan+rvv10 (spin) | 600 | Cs5As4 | 37.720 | 14 | −194.02796 | 0.029 | 0.0015 |
| VASP | r2scan+rvv10 | 500 | Cs5As4 | 37.720 | 46 | −194.02411 |  | 0.0324 |
| VASP | r2scan+rvv10 (spin) | 500 | Cs5As4 | 37.720 | 46 | −194.03266 |  | 0.0109 |
| VASP | r2scan+rvv10 (spin) | 600 | Cs5As4 | 37.720 | 86 | −194.03281 | −0.004 | 0.0121 |
| VASP | r2scan+rvv10 (spin) | 500 | Cs10Nb2O10 | 24.777 | 6 | −417.40496 |  | 0.1072 |
| VASP | r2scan+rvv10 | 600 | Cs10Nb2O10 | 24.018 | 4 | −417.48394 | 0.037 | 0.0114 |
| VASP | r2scan+rvv10 | 600 | Cs10Nb2O10 | 24.018 | 16 | −417.49357 | 0.044 | 0.0125 |
